# Local structure and the atoms' vibrations: Cs16ScGaFeCoH28, polymorph S47

The nominal charges in Cs16ScGaFeCoH28 are Cs +1, Sc +3, Ga +3, Fe +3, Co +3 and H -1.

Local structure and the atoms' vibrations of polymorph S47: near contacts, from the learned potential's harmonic phonons
| Pair | Contacts in the primitive cell | Mean length (Å) | Static variance (Å²) | Thermal σ² at 20 K (Å²) | At 300 K | Range of lengths (Å) | Range of σ² at 300 K |
| --- | --- | --- | --- | --- | --- | --- | --- |
| Sc–H | 7 | 2.056 | 0.0053 | 0.0165 | 0.0174 | 1.948 to 2.158 | 0.0137 to 0.0205 |
| Fe–H | 6 | 1.624 | 0.0004 | 0.0114 | 0.0116 | 1.590 to 1.657 | 0.0105 to 0.0126 |
| Co–H | 6 | 1.558 | 0.0005 | 0.0103 | 0.0103 | 1.534 to 1.589 | 0.0099 to 0.0109 |
| Ga–H | 4 | 1.603 | 0.0003 | 0.0098 | 0.0099 | 1.584 to 1.623 | 0.0094 to 0.0104 |
| Cs–H | 1 | 2.604 | 0.0000 | 0.0186 | 0.0231 | 2.604 to 2.604 | 0.0231 to 0.0231 |

The atoms' vibrations in S47, where β is the reduced partition function ratio for a nominal isotope one unit heavier than the element's mean mass
| Element | Kinetic energy at 300 K (meV) | Mean force constant (N/m) | 1000 ln β per mass unit at 300 K | At 600 K |
| --- | --- | --- | --- | --- |
| H | 83.47 | 53 | 861.00 | 276.73 |
| Sc | 43.81 | 213 | 4.23 | 1.19 |
| Fe | 44.56 | 363 | 3.94 | 1.23 |
| Co | 45.67 | 467 | 4.45 | 1.40 |
| Ga | 41.99 | 267 | 1.76 | 0.56 |
| Cs | 39.05 | 30 | 0.08 | 0.02 |

Limits and warnings
The motion is harmonic, so the peaks are symmetric. These values have no error bar of their own. In a shaken cell the potential's harmonic forces are 1.02 times r²SCAN+rVV10's (with parallel spins, and U = 1.50 eV on Fe, from the calculation of U), and σ² goes as the inverse square root of that ratio when cold and as its inverse when hot.
The potential has no spins, so magnetic order, its heat capacity and its coupling to the lattice are left out.
In S47 43% of the rms force at 300 K isn't harmonic, so its values at that temperature and above are rough.
For Fe in S47 44% of the rms force isn't harmonic at 100 K, so that element's motion is rough from there.
No separate long-range electric term is added to the phonons, so the splitting of longitudinal from transverse optical modes is missing at Γ and rough near it.
The list of Cs–H contacts stops at a gap after 2.604 Å. The next, at 2.769 Å, is still a close one, so the count doesn't give the coordination number.
No G(r) is given for neutrons, since the mean scattering length that divides it is near zero or isn't tabulated.
Hydrogen's ln β is rough, since it is first order in a mass that doubles.

Wall time and hardware
The phonons, the pair distributions and the neutron spectra together, in the learned potential, for S47 (48 atoms in the cell): 22 s on one H100 and 20 CPU cores, both shared with up to five other calculations.
